# Excerpts of the magnetic runs: CoSn4S2N2O12 (part 1 of 4)

The nominal charges in CoSn4S2N2O12 are Co +2, Sn +4, S +6, N -3 and O -2.

Starting structure, polymorph S1, from a relaxation in r²SCAN+rVV10 that didn't meet its tolerances
atoms  volume (Å³ an atom)
42     13.604

Our DFT code, linear response in r²SCAN+U, polymorph S1, in a first state, with U in = Co 4.0 eV, cell repeated 2×1×1
Crystal: 84 atoms, lattice volume = 1142.763 Å³
Co (atom 32 and its equivalents): n₀ = 7.2238, χ₀ = -0.0799 eV⁻¹, χ = -0.0591 eV⁻¹, U = 4.389 eV
Co (atom 33 and its equivalents): n₀ = 7.2280, χ₀ = -0.0778 eV⁻¹, χ = -0.0583 eV⁻¹, U = 4.290 eV

Our DFT code, linear response in r²SCAN+U, polymorph S1, in the lowest state of the search below, with U in = Co 4.34 eV, cell repeated 2×1×1
Crystal: 84 atoms, lattice volume = 1142.763 Å³
Co (atom 32 and its equivalents): n₀ = 7.2272, χ₀ = -0.0774 eV⁻¹, χ = -0.0566 eV⁻¹, U = 4.739 eV
Co (atom 33 and its equivalents): n₀ = 7.2472, χ₀ = -0.0797 eV⁻¹, χ = -0.0585 eV⁻¹, U = 4.548 eV



Occupation-matrix control in r²SCAN+U, polymorph S1, Co with 7 electrons: 12 of 12 starts converged (the shell has 10 high-spin fillings), and the lowest 10 are listed
start                            above lowest (eV an ion)  gap (eV)  moments (μB)
↑ z2 xz yz x2-y2 xy, ↓ xz yz     0.0000                    1.35      Co +2.52,+2.47
↑ z2 xz yz x2-y2 xy, ↓ yz xy     0.0000                    1.35      Co +2.52,+2.47
↑ z2 xz yz x2-y2 xy, ↓ z2 xz     0.0000                    1.35      Co +2.52,+2.47
↑ z2 xz yz x2-y2 xy, ↓ z2 xy     0.0000                    1.35      Co +2.52,+2.47
↑ z2 xz yz x2-y2 xy, ↓ xz x2-y2  0.0000                    1.35      Co +2.52,+2.47
↑ z2 xz yz x2-y2 xy, ↓ x2-y2 xy  0.0000                    1.35      Co +2.52,+2.47
↑ z2 xz yz x2-y2 xy, ↓ yz x2-y2  0.0000                    1.35      Co +2.52,+2.47
↑ z2 xz yz x2-y2 xy, ↓ z2 x2-y2  0.0000                    1.35      Co +2.52,+2.47
↑ z2 xz yz x2-y2 xy, ↓ xz xy     0.3283                    1.23      Co +2.53,+2.49
↑ xz yz x2-y2 xy, ↓ xz yz xy     0.7661                    1.50      Co +0.94,+0.93

Our DFT code, U-ramping in r²SCAN+U, polymorph S1 (some columns)
ramp step   1: up U = 0.0000 eV  F+E_penalty+E_count = -77374.89407306 eV  (n_scf = 41, accepted)
ramp step   2: up U = 0.2500 eV  F+E_penalty+E_count = -77374.78313149 eV  (n_scf = 24, accepted)
ramp step   3: up U = 0.5000 eV  F+E_penalty+E_count = -77374.67530850 eV  (n_scf = 25, accepted)
ramp step   4: up U = 1.0000 eV  F+E_penalty+E_count = -77374.46824891 eV  (n_scf = 29, accepted)
ramp step   5: up U = 1.5000 eV  F+E_penalty+E_count = -77374.27165128 eV  (n_scf = 31, accepted)
ramp step   6: up U = 2.2500 eV  F+E_penalty+E_count = -77373.99442242 eV  (n_scf = 35, accepted)
ramp step   7: up U = 3.0000 eV  F+E_penalty+E_count = -77373.73639356 eV  (n_scf = 37, accepted)
ramp step   8: up U = 3.7500 eV  F+E_penalty+E_count = -77373.49581317 eV  (n_scf = 39, accepted)
ramp step   9: up U = 4.3400 eV  F+E_penalty+E_count = -77373.31788552 eV  (n_scf = 40, accepted)

The routes to the ground state at that U, polymorph S1. Each is named for its start, which the run is free to leave. The fillings tried have the nominal charge's count of electrons, or one within an electron of it. Where none of them beat the state that the search began with, an element's lowest filling is that state's
route                          E (eV)        gap (eV)  moments (μB)
lowest of all                  -77373.31997  1.418     Co +2.52,-2.46
each element's lowest filling  -77373.31788  1.351     Co +2.52,+2.47
Our code's search              -77373.31997  1.418     Co +2.52,-2.46
U-ramping                      -77373.31789  1.352     Co +2.52,+2.47

Unlike fillings after relaxation of the cell and atoms in r²SCAN+U+D4, polymorph S1. The spin orders are calculated on filling 1
state      atoms  volume (Å³ an atom)  space group  E (eV)        gap (eV)  moments (μB)
filling 1  42     13.846               P1           -77377.04792  1.417     Co +2.54,+2.51
filling 2  42     13.723               P1           -77375.57432  1.353     Co +0.96,+0.94

The same in HSE06+D4, polymorph S1
state      E (eV)        gap (eV)  moments (μB)
filling 1  -77234.71073  2.007     Co +2.52,+2.49
filling 2  -77233.41145  2.016     Co +0.94,+0.90

The primitive cell to which the supercells and wavevectors below refer, and its spins, polymorph S1
a =   4.6960  -0.0046   0.0118  (Å; length 4.696)
b =   0.0226   6.4394   0.0287  (Å; length 6.440)
c =   0.7437  -3.2403  19.2183  (Å; length 19.504)
element  fractional position   moment (μB)
Co       0.7668 0.8023 0.3989  +2.54
Co       0.7787 0.3235 0.3934  +2.51

Collinear spin orders in r²SCAN+U, polymorph S1: the lowest 11 of 11, each against parallel spins in its own supercell (rows of the matrix on the primitive cell)
supercell    spins  above parallel (meV a primitive cell)  gap (eV)
101/011/002  uudd   -8.825                                 1.45
100/011/002  uudd   -7.705                                 1.44
100/010/001  ud     -7.102                                 1.53
101/010/002  uddu   -5.739                                 1.50
101/010/002  uudd   -4.997                                 1.45
101/011/002  uuud   -4.824                                 1.47
101/010/002  uuud   -4.740                                 1.43
100/011/002  uuud   -3.621                                 1.46
100/010/002  uuud   -3.537                                 1.38
101/011/002  uddu   -2.394                                 1.59
100/011/002  uddu   0.223                                  1.56

The order that is called the lowest from here on, polymorph S1
uudd in 101/011/002

Heisenberg fit, E = −Σ J s·s′ over pairs of unit spins within 13.5 Å, polymorph S1: 11 orders, rms energy 5.416 meV, rms miss of an order that is left out 0.543 meV
pair   distance (Å)  pairs a cell  J (meV)         error (meV)
Co–Co  3.07–3.07     1             0.797           0.092
Co–Co  3.38–3.38     1             -2.787          0.091
Co–Co  4.70–4.70     2             -0.472          0.042
Co–Co  5.57–5.73     3             -0.322          0.043
Co–Co  5.83–5.83     1             -0.615          0.099
Co–Co  6.44–6.44     2             -0.045          0.044
Co–Co  7.96–7.98     4             0.003           0.017
Co–Co  9.39–9.51     3             not determined
Co–Co  9.81–9.92     4             not determined
Co–Co  10.04–10.04   1             not determined
Co–Co  10.59–10.61   2             not determined
Co–Co  10.85–10.91   2             not determined
Co–Co  11.37–11.40   4             not determined
Co–Co  12.88–12.88   2             not determined
Co–Co  13.34–13.38   2             not determined

Our DFT code, HSE06, polymorph S1, the lowest order, run in supercell 101/011/002
Crystal: 84 atoms, lattice volume = 1163.069 Å³
Magnetization: 0.0000 μB (334.0000 up, 334.0000 down)
Absolute magnetization: 11.8974 μB (∫|ρ↑−ρ↓|, with the PAW one-centre terms)
E sigma→0 (E₀):  -154453.308087 eV

Our DFT code, HSE06, polymorph S1, a rival (ud in 100/010/001), run in supercell 101/011/002
Crystal: 84 atoms, lattice volume = 1163.069 Å³
Magnetization: 0.0000 μB (334.0000 up, 334.0000 down)
Absolute magnetization: 11.7578 μB (∫|ρ↑−ρ↓|, with the PAW one-centre terms)
E sigma→0 (E₀):  -154453.302114 eV

That rival above the lowest order, polymorph S1. It is the closest among the orders that fit one supercell with the lowest, kept their moments before the hybrid and differ from it in the fitted pairs' alignments. The hybrid's difference is rounded to a hundredth of a meV
functional  meV a primitive cell
r²SCAN+U    1.723
HSE06       2.990
other orders that lie below that rival in r²SCAN+U and weren't run in HSE06: 1, the nearest within 1.120 meV of the lowest

Classical Monte Carlo on the fitted couplings, without anisotropy, polymorph S1. Those that aren't determined keep the damped fit's own values. The order parameter m is the root of the spins' share in their strongest wavevector, and the other columns are the largest cell's. χ is from the net moment's mean square with nothing subtracted, so in a cell with a net moment it grows with the cell
T (K)  m, 320 spins  m, 1536 spins  m, 4224 spins  C (k_B a spin)  χ (μB/T a spin)  net moment / saturation  wavevector
0.481  0.874         0.654          0.679          1.06            0.0271           0.001                    0.5 0.5 0
0.639  0.918         0.674          0.640          1.17            0.0281           0.002                    0.5 0.5 0
0.847  0.779         0.676          0.626          0.99            0.029            0.002                    0.5 0.5 0
1.12   0.821         0.814          0.613          1.00            0.0286           0.002                    0.5 0.5 0.167
1.49   0.800         0.715          0.579          1.10            0.0294           0.002                    0.5 0.5 0
1.98   0.771         0.611          0.538          1.10            0.0301           0.003                    0.5 0.5 0.5
2.45   0.705         0.577          0.568          1.12            0.0282           0.003                    0.5 0.5 0.5
3.25   0.684         0.543          0.559          1.36            0.0321           0.004                    0.5 0.5 0.333
4.31   0.638         0.488          0.393          1.25            0.0337           0.005                    0.5 0.5 0.333
5.33   0.568         0.423          0.347          1.22            0.035            0.005                    0.5 0.5 0.167
7.08   0.345         0.217          0.144          1.39            0.0353           0.006                    0.5 0.5 0.167
9.39   0.243         0.136          0.091          0.94            0.032            0.007                    0.455 0.5 0.5
11.6   0.216         0.113          0.076          0.67            0.037            0.008                    0.5 0.5 0.333
15.4   0.190         0.100          0.064          0.43            0.0338           0.009                    0.5 0.5 0.167

Peaks in that Monte Carlo, polymorph S1
spins  peak of m's variance (K)  maximum of smoothed C (K)  its height (k_B a spin)
320    2.32                      5.72                       1.49
1536   3.05                      6.59                       1.46
4224   1.39                      6.59                       1.47
peak of m's variance for 8 sets of couplings drawn from the fit's errors, each cooled through half as many temperatures, 320 spins (K): 3.14, 4.33, 0.88, 3.45, 2.87, 0.91, 0.89, 0.91
their standard deviation (K): 1.42
m at the lowest temperature (0.481 K), from the smallest cell to the largest: 0.874, 0.654, 0.679
the largest cell's strongest wavevector at the 15 temperatures below the peak: 0.5 0.5 0 at 9; 0.5 0.5 0.167 at 6
its highest m there: 0.724
changes of that wavevector where m > 0.7: 0.79–1.05 K, [0.5, 0.5, 0.0] to [0.5, 0.5, 0.167]
m stays large well above the peak of its variance, so that peak may lie below the temperature at which the order is lost

The lowest order after its own relaxation in r²SCAN+U+D4, polymorph S1. A supercell has its own k-mesh, so this energy doesn't compare with the primitive cell's
state         atoms  volume (Å³ an atom)  space group  E (eV)         gap (eV)  moments (μB)
lowest order  84     13.846               P1           -154754.11596  1.401     Co +2.54,+2.51,-2.54,-2.51



Our DFT code, the lowest of the runs with spin–orbit coupling, polymorph S1. Fully relativistic potentials give this energy a zero of its own.
  R²SCAN+U gives a shell that isn't half full too little orbital moment, in an f shell by several times, so its orbital and total
  moments here are unreliable
Magnetization: |M| = 0.0000 μB,  M = (+0.0000, -0.0000, +0.0000) μB
E sigma→0 (E₀):  -154573.885792 eV
--- Hubbard shell moments (per corrected site; Tr N in electrons; μ in μ_B) ---
  shell 0 (Co): Tr N=7.2180  μ_S=(+1.9360, +0.0001, +1.9361)  μ_L=(+0.0708, +0.0049, +0.0735)  μ=(+2.0068, +0.0050, +2.0097)
  shell 1 (Co): Tr N=7.2292  μ_S=(+1.9236, -0.0000, +1.9237)  μ_L=(+0.0706, -0.0033, +0.0739)  μ=(+1.9943, -0.0033, +1.9976)
  shell 2 (Co): Tr N=7.2180  μ_S=(-1.9360, -0.0001, -1.9361)  μ_L=(-0.0708, -0.0049, -0.0735)  μ=(-2.0068, -0.0050, -2.0097)
  shell 3 (Co): Tr N=7.2292  μ_S=(-1.9236, +0.0000, -1.9237)  μ_L=(-0.0706, +0.0033, -0.0739)  μ=(-1.9943, +0.0033, -1.9976)

Our DFT code, high-frequency dielectric tensor by linear response in HSE06, polymorph S1, and the hybrid's share of exact exchange
  3.297   -0.003   -0.005
 -0.003    3.505    0.036
 -0.005    0.036    2.951
3 / trace = 3 / 9.752 = 0.308
Our DFT code warned that the k-mesh looks too coarse for this response.

On the structure relaxed in r2SCAN+EpsX+D4, polymorph S1 (84 atoms, P1, 13.476 Å³ an atom). The gaps are between the points of a coarse k-mesh, and so are upper limits
method and order                E (eV)         gap (eV)  net moment (μB)  moments (μB)
r2SCAN+EpsX+D4, lowest order    -154719.87749  3.727     0.0              Co +2.57,+2.53,-2.57,-2.53
r2SCAN+EpsX+D4, parallel spins  -154719.86619  3.779     12.0             Co +2.57,+2.54,+2.57,+2.54
HSE06+D4, lowest order          -154469.45657  2.136     0.0              Co +2.50,+2.47,-2.50,-2.47

The lowest order's own cell after that relaxation, and its moments over 0.3 μB, polymorph S1
a =  -4.6245   6.3740   0.0104  (Å; length 7.875)
b =   4.6669   6.3633   0.0374  (Å; length 7.891)
c =  -0.7647  -3.1499 -19.1445  (Å; length 19.417)
element  fractional position   moment (μB)
Co       0.8206 0.5845 0.6018  +2.57
Co       0.5781 0.3528 0.6069  +2.54
Co       0.3206 0.0845 0.6018  -2.57
Co       0.0781 0.8528 0.6069  -2.54

Starting structure, polymorph S33, from a relaxation in r²SCAN+rVV10 that didn't meet its tolerances
atoms  volume (Å³ an atom)
42     14.425

Our DFT code, linear response in r²SCAN+U, polymorph S33, in a first state, with U in = Co 4.0 eV, cell repeated 2×1×1
Crystal: 84 atoms, lattice volume = 1211.731 Å³
Co (atom 32 and its equivalents): n₀ = 7.2375, χ₀ = -0.0842 eV⁻¹, χ = -0.0608 eV⁻¹, U = 4.572 eV
Co (atom 33 and its equivalents): n₀ = 7.2377, χ₀ = -0.0843 eV⁻¹, χ = -0.0608 eV⁻¹, U = 4.579 eV

Our DFT code, linear response in r²SCAN+U, polymorph S33, in the lowest state of the search below, with U in = Co 4.58 eV, cell repeated 2×1×1
Crystal: 84 atoms, lattice volume = 1211.731 Å³
Co (atom 32 and its equivalents): n₀ = 7.2242, χ₀ = -0.0768 eV⁻¹, χ = -0.0569 eV⁻¹, U = 4.535 eV
Co (atom 33 and its equivalents): n₀ = 7.2244, χ₀ = -0.0769 eV⁻¹, χ = -0.0570 eV⁻¹, U = 4.543 eV

U by element, polymorph S33. The U used comes from the state before the last search, as the mean over that element's sites, and the last column is how far it moves when recalculated in that search's lowest state
element  U used (eV)  from             change (eV)
Co       4.58         linear response  -0.04

Occupation-matrix control in r²SCAN+U, polymorph S33, Co with 7 electrons: 12 of 12 starts converged (the shell has 10 high-spin fillings), and the lowest 10 are listed
start                            above lowest (eV an ion)  gap (eV)  moments (μB)
↑ z2 xz yz x2-y2 xy, ↓ z2 x2-y2  0.0000                    1.46      Co +2.47,+2.47
↑ z2 xz yz x2-y2 xy, ↓ yz xy     0.0000                    1.46      Co +2.47,+2.47
↑ z2 xz yz x2-y2 xy, ↓ xz xy     0.0000                    1.46      Co +2.47,+2.47
↑ z2 yz x2-y2 xy, ↓ z2 x2-y2 xy  0.0000                    1.46      Co +2.47,+2.47
↑ z2 xz x2-y2 xy, ↓ z2 x2-y2 xy  0.0001                    1.46      Co +2.47,+2.47
↑ z2 xz yz x2-y2 xy, ↓ x2-y2 xy  0.0002                    1.46      Co +2.47,+2.47
↑ z2 xz yz x2-y2 xy, ↓ z2 xy     0.3057                    1.47      Co +2.48,+2.48
↑ z2 xz yz x2-y2 xy, ↓ z2 yz     0.3989                    1.51      Co +2.48,+2.48
↑ z2 xz yz x2-y2 xy, ↓ yz x2-y2  0.3993                    1.50      Co +2.48,+2.48
↑ z2 xz yz x2-y2 xy, ↓ xz x2-y2  0.5296                    1.24      Co +2.50,+2.50

Our DFT code, U-ramping in r²SCAN+U, polymorph S33 (some columns)
ramp step   1: up U = 0.0000 eV  F+E_penalty+E_count = -77374.96117404 eV  (n_scf = 42, accepted)
ramp step   2: up U = 0.2500 eV  F+E_penalty+E_count = -77374.84510214 eV  (n_scf = 16, accepted)
ramp step   3: up U = 0.5000 eV  F+E_penalty+E_count = -77374.73264069 eV  (n_scf = 17, accepted)
ramp step   4: up U = 1.0000 eV  F+E_penalty+E_count = -77374.51753682 eV  (n_scf = 20, accepted)
ramp step   5: up U = 1.5000 eV  F+E_penalty+E_count = -77374.31422910 eV  (n_scf = 20, accepted)
ramp step   6: up U = 2.2500 eV  F+E_penalty+E_count = -77374.02887896 eV  (n_scf = 22, accepted)
ramp step   7: up U = 3.0000 eV  F+E_penalty+E_count = -77373.76456910 eV  (n_scf = 22, accepted)
ramp step   8: up U = 3.7500 eV  F+E_penalty+E_count = -77373.51917389 eV  (n_scf = 23, accepted)
ramp step   9: up U = 4.5000 eV  F+E_penalty+E_count = -77373.29099981 eV  (n_scf = 25, accepted)
ramp step  10: up U = 4.5800 eV  F+E_penalty+E_count = -77373.26761631 eV  (n_scf = 16, accepted)

The routes to the ground state at that U, polymorph S33. Each is named for its start, which the run is free to leave. The fillings tried have the nominal charge's count of electrons, or one within an electron of it. Where none of them beat the state that the search began with, an element's lowest filling is that state's
route                          E (eV)        gap (eV)  moments (μB)
lowest of all                  -77373.29788  1.581     Co +2.46,-2.46
each element's lowest filling  -77373.26761  1.46      Co +2.47,+2.47
Our code's search              -77373.29788  1.581     Co +2.46,-2.46
U-ramping                      -77373.26762  1.461     Co +2.47,+2.47

The state that goes on, after relaxation of the cell and atoms in r²SCAN+U+D4, polymorph S33
state      atoms  volume (Å³ an atom)  space group  E (eV)        gap (eV)  moments (μB)
filling 1  42     14.245               P1           -77376.93803  1.55      Co +2.51,+2.51

The primitive cell to which the supercells and wavevectors below refer, and its spins, polymorph S33
a =   4.6821   0.0039   0.1245  (Å; length 4.684)
b =   0.0058   6.4112  -0.3571  (Å; length 6.421)
c =   0.0581  -1.8999  20.0386  (Å; length 20.129)
element  fractional position   moment (μB)
Co       0.2317 0.0418 0.6193  +2.51
Co       0.2315 0.5736 0.6193  +2.51

Collinear spin orders in r²SCAN+U, polymorph S33: the lowest 11 of 11, each against parallel spins in its own supercell (rows of the matrix on the primitive cell)
supercell    spins  above parallel (meV a primitive cell)  gap (eV)
101/010/002  uddu   -23.634                                1.62
100/010/001  ud     -22.904                                1.59
101/011/002  uudd   -15.787                                1.57
100/011/002  uudd   -14.935                                1.58
101/011/002  uuud   -11.905                                1.48
101/010/002  uuud   -11.879                                1.55
100/011/002  uuud   -11.501                                1.47
100/010/002  uuud   -11.453                                1.53
101/011/002  uddu   -9.008                                 1.49
100/011/002  uddu   -8.236                                 1.47
101/010/002  uudd   -1.032                                 1.58

The order that is called the lowest from here on, polymorph S33
uddu in 101/010/002

Heisenberg fit, E = −Σ J s·s′ over pairs of unit spins within 13.5 Å, polymorph S33: 11 orders, rms energy 14.308 meV, rms miss of an order that is left out 0.048 meV
pair   distance (Å)  pairs a cell  J (meV)         error (meV)
Co–Co  3.01–3.01     1             -7.371          0.051
Co–Co  3.41–3.42     1             -4.002          0.051
Co–Co  4.68–4.68     2             -0.212          0.004
Co–Co  5.56–5.57     2             -0.013          0.017
Co–Co  5.80–5.80     2             -0.023          0.017
Co–Co  6.42–6.42     2             -0.024          0.034
Co–Co  7.95–7.95     4             -0.004          0.002
Co–Co  9.37–9.37     2             not determined
Co–Co  9.43–9.43     1             not determined
Co–Co  9.84–9.84     3             not determined
Co–Co  9.97–9.97     2             not determined
Co–Co  10.53–10.53   2             not determined
Co–Co  10.89–10.90   2             not determined
Co–Co  11.36–11.36   4             not determined
Co–Co  12.84–12.84   2             not determined
Co–Co  13.29–13.29   2             not determined

Our DFT code, HSE06, polymorph S33, the lowest order, run in supercell 101/010/002
Crystal: 84 atoms, lattice volume = 1196.590 Å³
Magnetization: 0.0000 μB (334.0000 up, 334.0000 down)
Absolute magnetization: 11.7369 μB (∫|ρ↑−ρ↓|, with the PAW one-centre terms)
E sigma→0 (E₀):  -154453.526629 eV

Our DFT code, HSE06, polymorph S33, a rival (ud in 100/010/001), run in supercell 101/010/002
Crystal: 84 atoms, lattice volume = 1196.590 Å³
Magnetization: 0.0000 μB (334.0000 up, 334.0000 down)
Absolute magnetization: 11.6647 μB (∫|ρ↑−ρ↓|, with the PAW one-centre terms)
E sigma→0 (E₀):  -154453.523967 eV

That rival above the lowest order, polymorph S33. It is the closest among the orders that fit one supercell with the lowest, kept their moments before the hybrid and differ from it in the fitted pairs' alignments. The hybrid's difference is rounded to a hundredth of a meV
functional  meV a primitive cell
r²SCAN+U    0.729
HSE06       1.330

Classical Monte Carlo on the fitted couplings, without anisotropy, polymorph S33. Those that aren't determined keep the damped fit's own values. The order parameter m is the root of the spins' share in their strongest wavevector, and the other columns are the largest cell's. χ is from the net moment's mean square with nothing subtracted, so in a cell with a net moment it grows with the cell
T (K)  m, 320 spins  m, 1536 spins  m, 4224 spins  C (k_B a spin)  χ (μB/T a spin)  net moment / saturation  wavevector
0.924  0.773         0.851          0.595          0.89            0.0101           0.001                    0.5 0 0.167
1.23   0.839         0.654          0.626          1.00            0.00979          0.001                    0.5 0 0.167
1.63   0.824         0.613          0.686          0.97            0.0111           0.002                    0.5 0 0.167
2.01   0.847         0.774          0.585          0.96            0.0111           0.002                    0.5 0 0.167
2.67   0.696         0.627          0.686          1.00            0.0113           0.002                    0.5 0 0.167
3.54   0.675         0.632          0.530          1.00            0.0103           0.002                    0.5 0 0.333
4.7    0.650         0.517          0.434          1.01            0.0107           0.003                    0.5 0 0.333
5.81   0.613         0.455          0.390          1.14            0.0108           0.003                    0.5 0 0.5
7.71   0.537         0.402          0.314          0.99            0.0103           0.003                    0.5 0 0.167
10     0.438         0.285          0.215          1.24            0.0113           0.004                    0.5 0 0.333
12.7   0.373         0.217          0.149          1.05            0.011            0.005                    0.455 0 0
16.8   0.289         0.159          0.103          1.04            0.0118           0.005                    0.455 0 0.667

Peaks in that Monte Carlo, polymorph S33
spins  peak of m's variance (K)  maximum of smoothed C (K)  its height (k_B a spin)
320    4.45                      8.28                       1.27
1536   8.12                      8.28                       1.28
4224   2.85                      7.19                       1.22
peak of m's variance for 8 sets of couplings drawn from the fit's errors, each cooled through half as many temperatures, 320 spins (K): 2.61, 2.65, 3.78, 7.28, 1.24, 7.2, 1.48, 6.59
their standard deviation (K): 2.55
m at the lowest temperature (0.924 K), from the smallest cell to the largest: 0.773, 0.851, 0.595
the largest cell's strongest wavevector at the 17 temperatures below the peak: 0.5 0 0.167 at 15; 0.5 0 0.333 at 2
its highest m there: 0.686, too low to establish an order with one wavevector
m stays large well above the peak of its variance, so that peak may lie below the temperature at which the order is lost

The lowest order after its own relaxation in r²SCAN+U+D4, polymorph S33. A supercell has its own k-mesh, so this energy doesn't compare with the primitive cell's
state         atoms  volume (Å³ an atom)  space group  E (eV)        gap (eV)  moments (μB)
lowest order  84     14.248               P1           -154753.9329  1.605     Co +2.50,-2.50,-2.50,+2.50


Our DFT code, the lowest of the runs with spin–orbit coupling, polymorph S33. Fully relativistic potentials give this energy a zero of its own.
  R²SCAN+U gives a shell that isn't half full too little orbital moment, in an f shell by several times, so its orbital and total
  moments here are unreliable
Magnetization: |M| = 0.0000 μB,  M = (+0.0000, -0.0000, -0.0000) μB
E sigma→0 (E₀):  -154573.758436 eV
--- Hubbard shell moments (per corrected site; Tr N in electrons; μ in μ_B) ---
  shell 0 (Co): Tr N=7.2135  μ_S=(-0.7520, +0.1560, +2.6215)  μ_L=(-0.0259, +0.0105, +0.0928)  μ=(-0.7779, +0.1665, +2.7143)
  shell 1 (Co): Tr N=7.2135  μ_S=(+0.7520, -0.1559, -2.6216)  μ_L=(+0.0259, -0.0006, -0.0934)  μ=(+0.7779, -0.1565, -2.7150)
  shell 2 (Co): Tr N=7.2135  μ_S=(+0.7520, -0.1560, -2.6215)  μ_L=(+0.0259, -0.0105, -0.0928)  μ=(+0.7779, -0.1665, -2.7143)
  shell 3 (Co): Tr N=7.2135  μ_S=(-0.7520, +0.1559, +2.6216)  μ_L=(-0.0259, +0.0006, +0.0934)  μ=(-0.7779, +0.1565, +2.7150)



Our DFT code, high-frequency dielectric tensor by linear response in HSE06, polymorph S33, and the hybrid's share of exact exchange
  3.208    0.001   -0.006
  0.001    3.472   -0.035
 -0.006   -0.035    2.781
3 / trace = 3 / 9.460 = 0.317
Our DFT code warned that the k-mesh looks too coarse for this response.

On the structure relaxed in r2SCAN+EpsX+D4, polymorph S33 (84 atoms, Cm, 13.889 Å³ an atom). The gaps are between the points of a coarse k-mesh, and so are upper limits
method and order                E (eV)         gap (eV)  net moment (μB)  moments (μB)
r2SCAN+EpsX+D4, lowest order    -154718.75023  3.866     0.0              Co +2.53,-2.53,-2.53,+2.53
r2SCAN+EpsX+D4, parallel spins  -154718.70111  3.862     12.0             Co +2.53,+2.53,+2.53,+2.53
HSE06+D4, lowest order          -154469.48982  2.182     0.0              Co +2.45,-2.45,-2.45,+2.45

The lowest order's own cell after that relaxation, and its moments over 0.3 μB, polymorph S33
a =   0.0058   6.3355  -0.3842  (Å; length 6.347)
b =  -9.2526  -0.0074  -0.2624  (Å; length 9.256)
c =  -4.5406  -1.9661  19.8929  (Å; length 20.499)
element  fractional position   moment (μB)
Co       0.0334 0.0677 0.6196  +2.53
Co       0.5664 0.0677 0.6196  -2.53
Co       0.0334 0.5677 0.6196  -2.53
Co       0.5664 0.5677 0.6196  +2.53

Starting structure, polymorph S40, as r²SCAN+rVV10 relaxed it
atoms  volume (Å³ an atom)
42     14.474

Our DFT code, linear response in r²SCAN+U, polymorph S40, in a first state, with U in = Co 4.0 eV, cell repeated 2×1×1
Crystal: 84 atoms, lattice volume = 1215.829 Å³
Co (atom 32 and its equivalents): n₀ = 7.2378, χ₀ = -0.0844 eV⁻¹, χ = -0.0609 eV⁻¹, U = 4.572 eV
Co (atom 33 and its equivalents): n₀ = 7.2378, χ₀ = -0.0844 eV⁻¹, χ = -0.0608 eV⁻¹, U = 4.575 eV

Our DFT code, linear response in r²SCAN+U, polymorph S40, in the lowest state of the search below, with U in = Co 4.57 eV, cell repeated 2×1×1
Crystal: 84 atoms, lattice volume = 1215.829 Å³
Co (atom 32 and its equivalents): n₀ = 7.2247, χ₀ = -0.0771 eV⁻¹, χ = -0.0571 eV⁻¹, U = 4.535 eV
Co (atom 33 and its equivalents): n₀ = 7.2248, χ₀ = -0.0771 eV⁻¹, χ = -0.0571 eV⁻¹, U = 4.539 eV

U by element, polymorph S40. The U used comes from the state before the last search, as the mean over that element's sites, and the last column is how far it moves when recalculated in that search's lowest state
element  U used (eV)  from             change (eV)
Co       4.57         linear response  -0.03

Occupation-matrix control in r²SCAN+U, polymorph S40, Co with 7 electrons: 12 of 12 starts converged (the shell has 10 high-spin fillings), and the lowest 10 are listed
start                            above lowest (eV an ion)  gap (eV)  moments (μB)
↑ z2 xz yz x2-y2 xy, ↓ z2 x2-y2  0.0000                    1.45      Co +2.47,+2.47
↑ z2 xz yz x2-y2 xy, ↓ z2 xz     0.0000                    1.45      Co +2.47,+2.47
↑ z2 xz yz x2-y2 xy, ↓ xz xy     0.0000                    1.45      Co +2.47,+2.47
↑ z2 xz yz x2-y2 xy, ↓ xz yz     0.0000                    1.45      Co +2.47,+2.47
↑ z2 xz x2-y2 xy, ↓ z2 x2-y2 xy  0.0000                    1.45      Co +2.47,+2.47
↑ z2 xz yz x2-y2 xy, ↓ x2-y2 xy  0.0001                    1.45      Co +2.47,+2.47
↑ z2 xz yz x2-y2 xy, ↓ z2 xy     0.3040                    1.47      Co +2.48,+2.48
↑ z2 xz yz x2-y2 xy, ↓ z2 yz     0.3994                    1.50      Co +2.48,+2.48
↑ z2 xz yz x2-y2 xy, ↓ yz x2-y2  0.3999                    1.49      Co +2.48,+2.48
↑ z2 xz yz x2-y2 xy, ↓ xz x2-y2  0.5278                    1.23      Co +2.50,+2.50

Our DFT code, U-ramping in r²SCAN+U, polymorph S40 (some columns)
ramp step   1: up U = 0.0000 eV  F+E_penalty+E_count = -77374.94975329 eV  (n_scf = 45, accepted)
ramp step   2: up U = 0.2500 eV  F+E_penalty+E_count = -77374.83360700 eV  (n_scf = 17, accepted)
ramp step   3: up U = 0.5000 eV  F+E_penalty+E_count = -77374.72107595 eV  (n_scf = 17, accepted)
ramp step   4: up U = 1.0000 eV  F+E_penalty+E_count = -77374.50584416 eV  (n_scf = 20, accepted)
ramp step   5: up U = 1.5000 eV  F+E_penalty+E_count = -77374.30242024 eV  (n_scf = 20, accepted)
ramp step   6: up U = 2.2500 eV  F+E_penalty+E_count = -77374.01691290 eV  (n_scf = 23, accepted)
ramp step   7: up U = 3.0000 eV  F+E_penalty+E_count = -77373.75246325 eV  (n_scf = 22, accepted)
ramp step   8: up U = 3.7500 eV  F+E_penalty+E_count = -77373.50694425 eV  (n_scf = 23, accepted)
ramp step   9: up U = 4.5000 eV  F+E_penalty+E_count = -77373.27866184 eV  (n_scf = 25, accepted)
ramp step  10: up U = 4.5700 eV  F+E_penalty+E_count = -77373.25818218 eV  (n_scf = 15, accepted)

The routes to the ground state at that U, polymorph S40. Each is named for its start, which the run is free to leave. The fillings tried have the nominal charge's count of electrons, or one within an electron of it. Where none of them beat the state that the search began with, an element's lowest filling is that state's
route                          E (eV)        gap (eV)  moments (μB)
lowest of all                  -77373.28859  1.574     Co +2.46,-2.46
each element's lowest filling  -77373.25813  1.453     Co +2.47,+2.47
Our code's search              -77373.28859  1.574     Co +2.46,-2.46
U-ramping                      -77373.25818  1.454     Co +2.47,+2.47

Unlike fillings after relaxation of the cell and atoms in r²SCAN+U+D4, polymorph S40. The spin orders are calculated on filling 1
state      atoms  volume (Å³ an atom)  space group  E (eV)        gap (eV)  moments (μB)
filling 1  42     14.234               P1           -77376.9345   1.539     Co +2.51,+2.51
filling 2  42     14.233               P1           -77375.94247  1.537     Co +2.51,+0.96

The same in HSE06+D4, polymorph S40
state      E (eV)        gap (eV)  moments (μB)
filling 1  -77234.72099  2.067     Co +2.48,+2.48
filling 2  -77234.70443  1.996     Co +2.48,+2.47

The primitive cell to which the supercells and wavevectors below refer, and its spins, polymorph S40
a =   4.6828  -0.0030   0.1535  (Å; length 4.685)
b =  -0.0098   6.4079   0.4136  (Å; length 6.421)
c =   0.0422  -1.3733  19.8353  (Å; length 19.883)
element  fractional position   moment (μB)
Co       0.6318 0.6892 0.3796  +2.51
Co       0.6316 0.2211 0.3797  +2.51

Collinear spin orders in r²SCAN+U, polymorph S40: the lowest 11 of 11, each against parallel spins in its own supercell (rows of the matrix on the primitive cell)
supercell    spins  above parallel (meV a primitive cell)  gap (eV)
101/010/002  uddu   -23.580                                1.61
100/010/001  ud     -22.870                                1.58
101/011/002  uddu   -15.780                                1.56
100/011/002  uddu   -14.942                                1.57
101/011/002  uuud   -11.882                                1.47
101/010/002  uuud   -11.851                                1.54
100/011/002  uuud   -11.484                                1.47
100/010/002  uuud   -11.434                                1.52
101/011/002  uudd   -8.976                                 1.48
100/011/002  uudd   -8.191                                 1.47
101/010/002  uudd   -1.020                                 1.57

The order that is called the lowest from here on, polymorph S40
uddu in 101/010/002

Heisenberg fit, E = −Σ J s·s′ over pairs of unit spins within 13.5 Å, polymorph S40: 11 orders, rms energy 14.284 meV, rms miss of an order that is left out 0.055 meV
pair   distance (Å)  pairs a cell  J (meV)         error (meV)
Co–Co  3.01–3.01     1             -7.370          0.051
Co–Co  3.42–3.42     1             -3.982          0.051
Co–Co  4.69–4.69     2             -0.209          0.004
Co–Co  5.57–5.57     2             -0.015          0.017
Co–Co  5.80–5.80     2             -0.022          0.017
Co–Co  6.42–6.42     2             -0.026          0.034
Co–Co  7.95–7.95     4             -0.004          0.002
Co–Co  9.37–9.37     2             not determined
Co–Co  9.43–9.43     1             not determined
Co–Co  9.84–9.84     3             not determined
Co–Co  9.97–9.97     2             not determined
Co–Co  10.53–10.53   2             not determined
Co–Co  10.89–10.90   2             not determined
Co–Co  11.36–11.36   4             not determined
Co–Co  12.84–12.84   2             not determined
Co–Co  13.29–13.29   2             not determined

Our DFT code, HSE06, polymorph S40, the lowest order, run in supercell 101/010/002
Crystal: 84 atoms, lattice volume = 1195.635 Å³
Magnetization: 0.0000 μB (334.0000 up, 334.0000 down)
Absolute magnetization: 11.7357 μB (∫|ρ↑−ρ↓|, with the PAW one-centre terms)
E sigma→0 (E₀):  -154453.503099 eV

Our DFT code, HSE06, polymorph S40, a rival (ud in 100/010/001), run in supercell 101/010/002
Crystal: 84 atoms, lattice volume = 1195.635 Å³
Magnetization: 0.0000 μB (334.0000 up, 334.0000 down)
Absolute magnetization: 11.6637 μB (∫|ρ↑−ρ↓|, with the PAW one-centre terms)
E sigma→0 (E₀):  -154453.500441 eV

That rival above the lowest order, polymorph S40. It is the closest among the orders that fit one supercell with the lowest, kept their moments before the hybrid and differ from it in the fitted pairs' alignments. The hybrid's difference is rounded to a hundredth of a meV
functional  meV a primitive cell
r²SCAN+U    0.711
HSE06       1.330

Classical Monte Carlo on the fitted couplings, without anisotropy, polymorph S40. Those that aren't determined keep the damped fit's own values. The order parameter m is the root of the spins' share in their strongest wavevector, and the other columns are the largest cell's. χ is from the net moment's mean square with nothing subtracted, so in a cell with a net moment it grows with the cell
T (K)  m, 320 spins  m, 1536 spins  m, 4224 spins  C (k_B a spin)  χ (μB/T a spin)  net moment / saturation  wavevector
1.62   0.839         0.654          0.601          0.92            0.0112           0.002                    0.5 0 0.167
2.01   0.815         0.780          0.617          1.00            0.0107           0.002                    0.5 0 0.167
2.66   0.713         0.616          0.661          1.09            0.01             0.002                    0.5 0 0.167
3.54   0.682         0.600          0.595          1.08            0.0103           0.002                    0.5 0 0.167
4.69   0.675         0.528          0.453          1.06            0.0107           0.003                    0.5 0 0.167
5.8    0.611         0.501          0.453          1.14            0.012            0.003                    0.5 0 0.167
7.7    0.515         0.396          0.308          1.01            0.0114           0.004                    0.5 0 0.167
10     0.432         0.292          0.208          1.41            0.01             0.004                    0.5 0 0.167
12.6   0.358         0.212          0.148          1.21            0.0108           0.004                    0.455 0 0.167
16.8   0.291         0.159          0.104          0.92            0.0118           0.005                    0.409 0 0
20.7   0.251         0.136          0.089          1.03            0.013            0.006                    0.455 0 0.333

Peaks in that Monte Carlo, polymorph S40
spins  peak of m's variance (K)  maximum of smoothed C (K)  its height (k_B a spin)
320    0.99                      12.6                       1.24
1536   5.94                      7.7                        1.30
4224   5.07                      8.87                       1.32
peak of m's variance for 8 sets of couplings drawn from the fit's errors, each cooled through half as many temperatures, 320 spins (K): 4.62, 7.51, 4.27, 3.88, 3.88, 4.58, 7.14, 4.58
their standard deviation (K): 1.43
m at the lowest temperature (0.922 K), from the smallest cell to the largest: 0.789, 0.828, 0.604
the largest cell's strongest wavevector at the 27 temperatures below the peak: 0.5 0 0.167 at 18; 0.5 0 0.5 at 5; 0.5 0 0.333 at 4
its highest m there: 0.674, too low to establish an order with one wavevector

The lowest order after its own relaxation in r²SCAN+U+D4, polymorph S40. A supercell has its own k-mesh, so this energy doesn't compare with the primitive cell's
state         atoms  volume (Å³ an atom)  space group  E (eV)         gap (eV)  moments (μB)
lowest order  84     14.239               P1           -154753.92334  1.605     Co +2.50,-2.50,-2.50,+2.50


Our DFT code, the lowest of the runs with spin–orbit coupling, polymorph S40. Fully relativistic potentials give this energy a zero of its own.
  R²SCAN+U gives a shell that isn't half full too little orbital moment, in an f shell by several times, so its orbital and total
  moments here are unreliable
Magnetization: |M| = 0.0000 μB,  M = (-0.0000, +0.0000, -0.0000) μB
E sigma→0 (E₀):  -154573.744798 eV
--- Hubbard shell moments (per corrected site; Tr N in electrons; μ in μ_B) ---
  shell 0 (Co): Tr N=7.2140  μ_S=(+0.7347, +0.1751, -2.6246)  μ_L=(+0.0252, +0.0111, -0.0929)  μ=(+0.7599, +0.1862, -2.7175)
  shell 1 (Co): Tr N=7.2140  μ_S=(-0.7347, -0.1750, +2.6247)  μ_L=(-0.0252, -0.0013, +0.0936)  μ=(-0.7599, -0.1763, +2.7182)
  shell 2 (Co): Tr N=7.2140  μ_S=(-0.7347, -0.1751, +2.6246)  μ_L=(-0.0252, -0.0111, +0.0929)  μ=(-0.7599, -0.1862, +2.7175)
  shell 3 (Co): Tr N=7.2140  μ_S=(+0.7347, +0.1750, -2.6247)  μ_L=(+0.0252, +0.0013, -0.0936)  μ=(+0.7599, +0.1763, -2.7182)

